# Phonons of RbNbO3 in DFT: KRbNb3TlO9

Calculated with VASP (r²SCAN+rVV10) and phonopy.

## The displacements

| Run | Atom | Displacement (Å) | Energy above the undisplaced cell (meV) | Restoring force over displacement (eV/Å²) | Electronic steps |
| --- | --- | --- | --- | --- | --- |
| 1 | O 1 | 0.0076 0.0093 0.0160 | 6.01 | 25.281 | 12 |
| 2 | O 1 | −0.0115 0.0164 0.0001 | 3.28 | 12.747 | 11 |
| 3 | O 1 | −0.0108 −0.0069 0.0154 | 1.60 | 4.511 | 11 |
| 4 | O 7 | 0.0076 0.0093 0.0160 | 2.07 | 6.188 | 12 |
| 5 | O 7 | −0.0115 0.0164 0.0001 | 5.43 | 24.381 | 11 |
| 6 | O 7 | −0.0108 −0.0069 0.0154 | 3.07 | 12.057 | 11 |
| 7 | O 13 | 0.0076 0.0093 0.0160 | 4.70 | 21.042 | 11 |
| 8 | O 13 | −0.0115 0.0164 0.0001 | 2.93 | 11.389 | 11 |
| 9 | O 13 | −0.0108 −0.0069 0.0154 | 2.03 | 7.439 | 12 |
| 10 | O 19 | 0.0076 0.0093 0.0160 | 2.81 | 11.533 | 12 |
| 11 | O 19 | −0.0115 0.0164 0.0001 | 2.14 | 8.768 | 12 |
| 12 | O 19 | −0.0108 −0.0069 0.0154 | 4.71 | 20.167 | 12 |
| 13 | O 25 | 0.0076 0.0093 0.0160 | 2.08 | 6.793 | 11 |
| 14 | O 25 | −0.0115 0.0164 0.0001 | 4.19 | 18.548 | 11 |
| 15 | O 25 | −0.0108 −0.0069 0.0154 | 3.75 | 15.745 | 11 |
| 16 | O 31 | 0.0076 0.0093 0.0160 | 2.35 | 8.456 | 12 |
| 17 | O 31 | −0.0115 0.0164 0.0001 | 2.83 | 11.317 | 11 |
| 18 | O 31 | −0.0108 −0.0069 0.0154 | 4.16 | 18.265 | 12 |
| 19 | Rb 37 | 0.0076 0.0093 0.0160 | 0.76 | 0.773 | 11 |
| 20 | Rb 37 | −0.0115 0.0164 0.0001 | 1.34 | 3.688 | 13 |
| 21 | Rb 37 | −0.0108 −0.0069 0.0154 | 1.04 | 2.176 | 11 |
| 22 | Rb 40 | 0.0076 0.0093 0.0160 | 1.49 | 4.439 | 13 |
| 23 | Rb 40 | −0.0115 0.0164 0.0001 | 1.28 | 3.383 | 11 |
| 24 | Rb 40 | −0.0108 −0.0069 0.0154 | 0.96 | 1.777 | 11 |
| 25 | Rb 43 | 0.0076 0.0093 0.0160 | 0.96 | 2.483 | 11 |
| 26 | Rb 43 | −0.0115 0.0164 0.0001 | 1.29 | 3.373 | 11 |
| 27 | Rb 43 | −0.0108 −0.0069 0.0154 | 1.22 | 2.653 | 12 |
| 28 | Nb 49 | 0.0076 0.0093 0.0160 | 9.25 | 40.972 | 12 |
| 29 | Nb 49 | −0.0115 0.0164 0.0001 | 7.19 | 33.564 | 12 |
| 30 | Nb 49 | −0.0108 −0.0069 0.0154 | 6.86 | 30.178 | 12 |
| 31 | Nb 55 | 0.0076 0.0093 0.0160 | 5.96 | 26.929 | 12 |
| 32 | Nb 55 | −0.0115 0.0164 0.0001 | 9.17 | 42.299 | 12 |
| 33 | Nb 55 | −0.0108 −0.0069 0.0154 | 7.04 | 34.231 | 11 |
| 34 | O 1 | −0.0076 −0.0093 −0.0160 | 5.64 | 26.939 | 13 |
| 35 | O 1 | 0.0115 −0.0164 −0.0001 | 3.07 | 12.895 | 11 |
| 36 | O 1 | 0.0108 0.0069 −0.0154 | 1.44 | 4.677 | 11 |
| 37 | O 7 | −0.0076 −0.0093 −0.0160 | 1.57 | 5.972 | 11 |
| 38 | O 7 | 0.0115 −0.0164 −0.0001 | 5.25 | 23.012 | 11 |
| 39 | O 7 | 0.0108 0.0069 −0.0154 | 2.97 | 12.122 | 13 |
| 40 | O 13 | −0.0076 −0.0093 −0.0160 | 4.75 | 20.245 | 11 |
| 41 | O 13 | 0.0115 −0.0164 −0.0001 | 2.83 | 11.416 | 12 |
| 42 | O 13 | 0.0108 0.0069 −0.0154 | 2.14 | 7.402 | 11 |
| 43 | O 19 | −0.0076 −0.0093 −0.0160 | 3.12 | 12.121 | 12 |
| 44 | O 19 | 0.0115 −0.0164 −0.0001 | 2.55 | 8.625 | 11 |
| 45 | O 19 | 0.0108 0.0069 −0.0154 | 4.87 | 21.708 | 11 |
| 46 | O 25 | −0.0076 −0.0093 −0.0160 | 1.87 | 6.917 | 11 |
| 47 | O 25 | 0.0115 −0.0164 −0.0001 | 4.37 | 18.248 | 11 |
| 48 | O 25 | 0.0108 0.0069 −0.0154 | 3.68 | 15.312 | 12 |
| 49 | O 31 | −0.0076 −0.0093 −0.0160 | 2.21 | 8.320 | 12 |
| 50 | O 31 | 0.0115 −0.0164 −0.0001 | 2.93 | 11.425 | 11 |
| 51 | O 31 | 0.0108 0.0069 −0.0154 | 4.29 | 17.988 | 11 |
| 52 | Rb 43 | −0.0076 −0.0093 −0.0160 | 1.25 | 2.532 | 12 |
| 53 | Rb 43 | 0.0115 −0.0164 −0.0001 | 1.27 | 3.359 | 11 |
| 54 | Rb 43 | 0.0108 0.0069 −0.0154 | 1.04 | 2.603 | 11 |
| 55 | Nb 49 | −0.0076 −0.0093 −0.0160 | 8.66 | 42.552 | 12 |
| 56 | Nb 49 | 0.0115 −0.0164 −0.0001 | 7.43 | 33.469 | 12 |
| 57 | Nb 49 | 0.0108 0.0069 −0.0154 | 6.69 | 31.566 | 12 |
| 58 | Nb 55 | −0.0076 −0.0093 −0.0160 | 6.15 | 27.711 | 11 |
| 59 | Nb 55 | 0.0115 −0.0164 −0.0001 | 9.12 | 43.139 | 12 |
| 60 | Nb 55 | 0.0108 0.0069 −0.0154 | 7.80 | 33.953 | 13 |
| 61 | Rb 37 | −0.0076 −0.0093 −0.0160 | 0.76 | 0.773 | 11 |
| 62 | Rb 37 | 0.0115 −0.0164 −0.0001 | 1.34 | 3.682 | 11 |
| 63 | Rb 37 | 0.0108 0.0069 −0.0154 | 1.03 | 2.150 | 11 |
| 64 | Rb 40 | −0.0076 −0.0093 −0.0160 | 1.49 | 4.432 | 13 |
| 65 | Rb 40 | 0.0115 −0.0164 −0.0001 | 1.28 | 3.379 | 11 |
| 66 | Rb 40 | 0.0108 0.0069 −0.0154 | 0.96 | 1.750 | 11 |

## The run that the report quotes

```
DAV:   6    -0.874946483607E+03    0.18375E-03   -0.40001E-03  1032   0.202E-01    0.160E+00
DAV:   7    -0.874946616236E+03   -0.13263E-03   -0.13232E-03   960   0.135E-01    0.738E-01
DAV:   8    -0.874946611729E+03    0.45069E-05   -0.76311E-04  1040   0.105E-01    0.533E-01
DAV:   9    -0.874946659553E+03   -0.47823E-04   -0.44729E-04  1000   0.847E-02    0.227E-01
DAV:  10    -0.874946601895E+03    0.57658E-04   -0.19339E-04   920   0.612E-02    0.101E-01
DAV:  11    -0.874946603949E+03   -0.20546E-05   -0.21652E-05   792   0.174E-02    0.478E-02
DAV:  12    -0.874946603148E+03    0.80174E-06   -0.22829E-06   440   0.726E-03
   1 F= -.87494660E+03 E0= -.87494660E+03  d E =-.320943E-23
```

```
  FREE ENERGIE OF THE ION-ELECTRON SYSTEM (eV)
  ---------------------------------------------------
  free  energy   TOTEN  =      -874.94660315 eV

  energy  without entropy=     -874.94660315  energy(sigma->0) =     -874.94660315
 POSITION                                       TOTAL-FORCE (eV/Angst)
 -----------------------------------------------------------------------------------
     -5.31201     -0.79967      9.89088         0.000808      0.002724     -0.010407
     -6.05535      7.50442      9.92097        -0.006479      0.022185     -0.005267
     -0.95297      7.50744      9.92331         0.001041     -0.008143     -0.011134
     -2.36224     10.14559      6.26241         0.001686      0.013073      0.012983
     -6.72129      1.83847      6.22998         0.007941      0.002968      0.015757
     -1.61890      1.84150      6.23232         0.000840      0.013165      0.018772
     -3.43565      2.60770     10.65140         0.199267     -0.398197      0.287038
     -4.17898     10.91179     10.68149        -0.009701     -0.002300     -0.010442
     -2.89305      6.23732      2.60367        -0.006890     -0.009427     -0.009263
     -4.23861      6.73822      5.50189         0.010311     -0.001834      0.006883
     -4.78121      3.10860     13.54961         0.011148     -0.000504      0.003981
     -3.49527     -1.56587      5.47180        -0.000832      0.010502      0.002574
     -5.16685      2.69841      8.44945         0.039465     -0.060751      0.036604
     -0.06447      2.70144      8.45179        -0.012071     -0.002975      0.000940
     -4.62425      6.32803      0.40173        -0.003379     -0.002580     -0.001432
     -2.50741      6.64750      7.70383         0.004509     -0.008953     -0.011021
     -3.05001      3.01789     15.75156        -0.003615      0.001648     -0.007985
     -7.60979      6.64448      7.70149        -0.030356      0.005111     -0.035354
     -8.15952      5.51814     10.27669        -0.033753      0.003004      0.004824
     -3.05713      5.52117     10.27903         0.021477     -0.058436     -0.024462
     -1.77120      0.84670      2.20122        -0.004836      0.010267      0.000588
      0.48526      3.82777      5.87660        -0.004191     -0.016404      0.001088
     -5.90306      8.49922     13.95207        -0.002833     -0.011188     -0.001179
     -4.61712      3.82475      5.87426         0.002482     -0.027937     -0.003009
     -2.60328      1.08623     13.72827        -0.011850      0.007390     -0.012746
     -7.16306      4.71283      5.67820        -0.002855     -0.006828     -0.003704
     -2.06068      4.71585      5.68054         0.011154     -0.018862      0.002967
     -5.07098      8.25968      2.42502        -0.002754      0.002503      0.003107
     -5.61358      4.63006     10.47274         0.173050     -0.098935     -0.100378
     -0.51119      4.63309     10.47508         0.013033     -0.017692      0.007459
     -2.58418      4.01050      8.15777         0.004984     -0.047963      0.021702
      2.51820      4.01353      8.16011        -0.010184      0.000633      0.000835
     -7.68656      4.00748      8.15543        -0.006490     -0.013202     -0.010658
     -5.09007      5.33541      7.99552         0.014839      0.001343     -0.057781
      0.01231      5.33844      7.99786         0.011226     -0.008625     -0.008046
    -10.19246      5.33239      7.99318        -0.001640      0.003137      0.000907
     -3.46546      0.52091      8.06160         0.005323     -0.026464     -0.013802
     -4.20880      8.82500      8.09169        -0.000019     -0.007653      0.002195
     -2.92286      4.15053      0.01388        -0.002761      0.001174      0.000361
      1.90822      2.33875      4.04008         0.003300     -0.007203     -0.000645
     -4.48010      7.01019     12.11555        -0.003269     -0.009766     -0.013485
     -3.19416      2.33572      4.03774        -0.001835      0.000414     -0.002744
     -1.64621      7.83580      4.83324         0.012347      0.009394     -0.004816
     -2.18881      4.20618     12.88096         0.010485      0.014794      0.011243
     -6.74860      7.83277      4.83090         0.009958      0.002919      0.003674
     -6.02804      1.51012     11.32005        -0.026944     -0.003718      0.003415
     -0.92566      1.51315     11.32239         0.010247     -0.016374      0.003712
     -5.48544      5.13974      3.27233        -0.007894     -0.006242     -0.002955
     -7.44732      8.06306     14.99353         0.000446     -0.010055     -0.014975
     -6.16139      3.38859      6.91572        -0.029844      0.062468     -0.034341
     -1.05900      3.39162      6.91806         0.032154     -0.003039     -0.060568
     -0.22693      1.28285      1.15975         0.017537     -0.013673      0.020175
     -6.61525      5.95430      9.23523         0.134755     -0.092072      0.072974
     -1.51287      5.95732      9.23757        -0.039517      0.033094      0.053913
     -4.06298      3.87702      9.59617        -0.487633      0.707549     -0.196926
      1.02788      3.89640      9.59857         0.002014     -0.005225      0.019309
     -9.17688      3.89034      9.59389         0.012529      0.002100      0.023037
     -3.59976      5.45255      6.55706        -0.064602      0.057737      0.026428
      1.50263      5.45557      6.55940         0.010346      0.014524     -0.001784
     -8.70214      5.44952      6.55472         0.028323      0.017404      0.001863
 -----------------------------------------------------------------------------------
    total drift:                               -0.000163      0.000020     -0.000152
```

## Frequencies at the wave vectors that the supercell holds, in THz

(0.333, 0.333, 0.333): 0.50 0.74 1.47 1.72 1.86 2.16 2.26 2.39 2.41 2.73 2.82 3.03 3.23 3.33 3.44 4.05 4.47 4.50 4.84 4.99 5.46 5.59 5.62 5.86 6.31 6.43 6.61 6.86 7.18 7.40 7.67 7.83 8.15 8.32 8.54 8.92 9.37 9.75 10.10 10.86 11.73 12.59 13.14 13.32 13.81 14.27 15.39 15.70 16.69 17.28 18.09 18.24 20.33 21.84 22.32 22.77 25.34 25.41 25.77 26.35

Further known sources of error: the phonons' missing dipole–dipole term.
